# A search for the first reaction for F2-1: Mg3Ga2B4O12

Its self-consistent runs, the preliminary ones and those for corrections included. Energies and band edges depend on the cutoff and k-points, and different programs and functionals share no zero
| Program | Functional | Cutoff (eV) | Cell | Å³/atom | k-points | Energy (eV) | Pressure (GPa) | Largest force (eV/Å) |
| --- | --- | --- | --- | --- | --- | --- | --- | --- |
| VASP | r2scan+rvv10 (spin) | 500 | Ga2B2O6 | 8.589 | 13 | −95.07110 |  | 0.0368 |
| VASP | r2scan+rvv10 | 600 | Ga2B2O6 | 8.534 | 10 | −95.09014 | 0.022 | 0.0010 |
| VASP | r2scan+rvv10 | 600 | Ga2B2O6 | 8.534 | 32 | −95.09104 | 0.049 | 0.0010 |
| VASP | r2scan+rvv10 (spin) | 500 | Mg8B8O20 | 9.500 | 8 | −310.24370 |  | 0.1253 |
| VASP | r2scan+rvv10 | 600 | Mg8B8O20 | 9.356 | 6 | −310.29608 | −0.010 | 0.0275 |
| VASP | r2scan+rvv10 | 600 | Mg8B8O20 | 9.356 | 21 | −310.29709 | 0.003 | 0.0279 |
| VASP | r2scan+rvv10 (spin) | 500 | Mg4Ga4B4O16 | 9.406 | 9 | −255.09398 |  | 0.1736 |
| VASP | r2scan+rvv10 | 600 | Mg4Ga4B4O16 | 9.301 | 8 | −255.14340 | 0.011 | 0.0095 |
| VASP | r2scan+rvv10 | 600 | Mg4Ga4B4O16 | 9.301 | 24 | −255.14543 | 0.010 | 0.0096 |
| VASP | r2scan+rvv10 | 600 | C1O2 | 650.000 | 1 | −25.19194 | −0.000 | 0.0065 |
| VASP | r2scan+rvv10 | 600 | C1O2 | 650.000 | 1 | −25.19194 | −0.000 | 0.0066 |
| VASP | r2scan+rvv10 (spin) | 500 | C4O8 | 17.268 | 4 | −101.83379 |  | 0.3835 |
| VASP | r2scan+rvv10 | 600 | C4O8 | 13.412 | 4 | −102.13509 | −0.075 | 0.0238 |
| VASP | r2scan+rvv10 | 600 | C4O8 | 13.446 | 4 | −102.13466 | −0.008 | 0.0006 |
| VASP | r2scan+rvv10 | 600 | C4O8 | 13.446 | 15 | −102.13500 | −0.185 | 0.0004 |
| VASP | r2scan+rvv10 (spin) | 500 | C4O8 | 14.733 | 6 | −102.00402 |  | 0.3249 |
| VASP | r2scan+rvv10 | 600 | C4O8 | 13.441 | 4 | −102.13432 | −0.038 | 0.0099 |
| VASP | r2scan+rvv10 | 600 | C4O8 | 13.441 | 15 | −102.13514 | −0.208 | 0.0097 |
| VASP | r2scan+rvv10 (spin) | 500 | C2O4 | 14.759 | 18 | −50.96311 |  | 0.3321 |
| VASP | r2scan+rvv10 | 600 | C2O4 | 13.429 | 15 | −51.01568 | −0.078 | 0.0307 |
| VASP | r2scan+rvv10 | 600 | C2O4 | 13.429 | 60 | −51.01582 | −0.233 | 0.0301 |
| VASP | r2scan+rvv10 (spin) | 500 | Mg2B8O14 | 7.542 | 12 | −212.39083 |  | 0.0998 |
| VASP | r2scan+rvv10 | 600 | Mg2B8O14 | 7.494 | 8 | −212.39524 | 0.073 | 0.0075 |
| VASP | r2scan+rvv10 | 600 | Mg2B8O14 | 7.494 | 27 | −212.39613 | 0.000 | 0.0075 |
| VASP | r2scan+rvv10 (spin) | 500 | Mg2C2O6 | 9.282 | 13 | −84.98959 |  | 0.1759 |
| VASP | r2scan+rvv10 | 600 | Mg2C2O6 | 9.118 | 10 | −85.02294 | 0.045 | 0.0009 |
| VASP | r2scan+rvv10 | 600 | Mg2C2O6 | 9.118 | 32 | −85.02304 | 0.026 | 0.0019 |
| VASP | r2scan+rvv10 (spin) | 500 | Mg4B4O10 | 9.499 | 16 | −155.10583 |  | 0.1288 |
| VASP | r2scan+rvv10 | 600 | Mg4B4O10 | 9.344 | 13 | −155.14032 | 0.004 | 0.0231 |
| VASP | r2scan+rvv10 | 600 | Mg4B4O10 | 9.344 | 73 | −155.14048 | −0.021 | 0.0232 |
